# Excerpts of the DFT runs: SrMnAg2I8

Calculated with VASP (r²SCAN+rVV10).

The nominal charges in SrMnAg2I8 are Sr +2, Mn +4, Ag +1 and I -1.

VASP, the last line of OSZICAR for every state that had DFT:
polymorph F2, state F2-1, 24 atoms: 1 F= -.55388379E+03 E0= -.55388379E+03  d E =-.308226E-15  mag=     9.9982
    E0 / atoms = -553.88379 / 24 = -23.07849 eV
polymorph S14, state S14, 48 atoms: 1 F= -.11077621E+04 E0= -.11077621E+04  d E =-.343654E-21  mag=    20.0010
    E0 / atoms = -1107.76210 / 48 = -23.07838 eV
polymorph F1, state F1-1, 24 atoms: 1 F= -.55387672E+03 E0= -.55387672E+03  d E =-.107276E-21  mag=    10.0009
    E0 / atoms = -553.87672 / 24 = -23.07820 eV
polymorph S11, state S11, 48 atoms: 1 F= -.11077271E+04 E0= -.11077271E+04  d E =-.201140E-16  mag=    20.0015
    E0 / atoms = -1107.72710 / 48 = -23.07765 eV
polymorph S15, state S15, 48 atoms: 1 F= -.11077208E+04 E0= -.11077208E+04  d E =-.311691E-15  mag=    20.0009
    E0 / atoms = -1107.72080 / 48 = -23.07752 eV
polymorph S19, state S19, 24 atoms: 1 F= -.55385861E+03 E0= -.55385861E+03  d E =-.302679E-80  mag=    10.0009
    E0 / atoms = -553.85861 / 24 = -23.07744 eV
polymorph F3, state F3-1, 48 atoms: 1 F= -.11077158E+04 E0= -.11077158E+04  d E =-.187105E-80  mag=    20.0002
    E0 / atoms = -1107.71580 / 48 = -23.07741 eV
polymorph S3, state S3, 24 atoms: 1 F= -.55380385E+03 E0= -.55380385E+03  d E =-.286842E-15  mag=    10.0014
    E0 / atoms = -553.80385 / 24 = -23.07516 eV
polymorph F2, state F2-2, 48 atoms: 1 F= -.11075811E+04 E0= -.11075811E+04  d E =-.185917E-77  mag=    20.0009
    E0 / atoms = -1107.58110 / 48 = -23.07461 eV
polymorph S55, state S55, 24 atoms: 1 F= -.55376576E+03 E0= -.55376576E+03  d E =-.615711E-51  mag=    10.0002
    E0 / atoms = -553.76576 / 24 = -23.07357 eV
polymorph F3-2, state F3-2, 48 atoms: 1 F= -.11075289E+04 E0= -.11075289E+04  d E =-.112777E-35  mag=    20.0000
    E0 / atoms = -1107.52890 / 48 = -23.07352 eV
polymorph S25, state S25, 24 atoms: 1 F= -.55375487E+03 E0= -.55375487E+03  d E =-.689074E-11  mag=     9.9996
    E0 / atoms = -553.75487 / 24 = -23.07312 eV
polymorph S76, state S76, 48 atoms: 1 F= -.11074521E+04 E0= -.11074521E+04  d E =-.296885E-59  mag=    19.9978
    E0 / atoms = -1107.45210 / 48 = -23.07192 eV
polymorph S320, state S320, 48 atoms: 1 F= -.11073573E+04 E0= -.11073573E+04  d E =-.387494E-18  mag=    20.0009
    E0 / atoms = -1107.35730 / 48 = -23.06994 eV
polymorph S143, state S143, 24 atoms: 1 F= -.55364229E+03 E0= -.55364229E+03  d E =-.203859E-17  mag=     9.9983
    E0 / atoms = -553.64229 / 24 = -23.06843 eV
polymorph S279, state S279, 24 atoms: 1 F= -.55363615E+03 E0= -.55363615E+03  d E =-.188357E-15  mag=     9.9993
    E0 / atoms = -553.63615 / 24 = -23.06817 eV
polymorph F1, state F1-5, 48 atoms: 1 F= -.11072617E+04 E0= -.11072617E+04  d E =-.466803E-21  mag=    20.0025
    E0 / atoms = -1107.26170 / 48 = -23.06795 eV
polymorph S708, state S708, 48 atoms: 1 F= -.11069660E+04 E0= -.11069660E+04  d E =-.187030E-63  mag=    20.0001
    E0 / atoms = -1106.96600 / 48 = -23.06179 eV
polymorph F1, state F1-SQS, 48 atoms: 1 F= -.11060568E+04 E0= -.11060558E+04  d E =-.205292E-02  mag=    19.9440
    E0 / atoms = -1106.05580 / 48 = -23.04283 eV
The same for the competing phases that are in no reaction up to 1200 K:
I2Sr (a lone molecule), 3 atoms: 1 F= -.70968323E+02 E0= -.70968323E+02  d E =-.742792E-36
    E0 / atoms = -70.96832 / 3 = -23.65611 eV
AgI (a lone molecule), 2 atoms: 1 F= -.41273386E+02 E0= -.41273386E+02  d E =-.361035E-15
    E0 / atoms = -41.27339 / 2 = -20.63669 eV

VASP's OSZICAR for state F2-1:
       N       E                     dE             d eps       ncg     rms          rms(c)
DAV:   1     0.215282625164E+04    0.21528E+04   -0.12231E+05 12840   0.138E+03
DAV:   2    -0.263709267751E+03   -0.24165E+04   -0.22165E+04 13350   0.547E+02
DAV:   3    -0.614545172555E+03   -0.35084E+03   -0.32704E+03 16365   0.202E+02
DAV:   4    -0.641993679389E+03   -0.27449E+02   -0.26299E+02 15045   0.503E+01
DAV:   5    -0.643965208529E+03   -0.19715E+01   -0.19436E+01 16110   0.153E+01
DAV:   6    -0.644089571912E+03   -0.12436E+00   -0.12336E+00 12345   0.358E+00    0.417E+01
DAV:   7    -0.560697505299E+03    0.83392E+02   -0.10605E+02 14865   0.817E+01    0.546E+01
DAV:   8    -0.551495702156E+03    0.92018E+01   -0.59019E+01 15855   0.114E+02    0.265E+01
DAV:   9    -0.552649684939E+03   -0.11540E+01   -0.58620E+00 15375   0.109E+01    0.208E+01
DAV:  10    -0.553937897820E+03   -0.12882E+01   -0.19342E+00 15225   0.132E+01    0.114E+01
DAV:  11    -0.553781151225E+03    0.15675E+00   -0.25357E+00 15255   0.187E+01    0.518E+00
DAV:  12    -0.553885647967E+03   -0.10450E+00   -0.88670E-01 15090   0.553E+00    0.456E+00
DAV:  13    -0.553888487144E+03   -0.28392E-02   -0.52904E-02 16590   0.131E+00    0.435E+00
DAV:  14    -0.553887763633E+03    0.72351E-03   -0.29412E-02 15435   0.213E+00    0.254E+00
DAV:  15    -0.553884507483E+03    0.32561E-02   -0.80432E-02 16140   0.332E+00    0.144E+00
DAV:  16    -0.553886349200E+03   -0.18417E-02   -0.29344E-02 15810   0.140E+00    0.879E-01
DAV:  17    -0.553885817087E+03    0.53211E-03   -0.31290E-03 16440   0.464E-01    0.665E-01
DAV:  18    -0.553884217054E+03    0.16000E-02   -0.39312E-03 15570   0.841E-01    0.311E-01
DAV:  19    -0.553883905606E+03    0.31145E-03   -0.25708E-03 16440   0.410E-01    0.226E-01
DAV:  20    -0.553883688555E+03    0.21705E-03   -0.65374E-04 16035   0.213E-01    0.193E-01
DAV:  21    -0.553883800899E+03   -0.11234E-03   -0.52836E-04 15390   0.246E-01    0.865E-02
DAV:  22    -0.553883806600E+03   -0.57009E-05   -0.12816E-04 16005   0.142E-01    0.535E-02
DAV:  23    -0.553883790844E+03    0.15756E-04   -0.13955E-05  9960   0.552E-02    0.380E-02
DAV:  24    -0.553883800277E+03   -0.94328E-05   -0.27044E-05 11340   0.618E-02    0.245E-02
DAV:  25    -0.553883813930E+03   -0.13654E-04   -0.95606E-06  8400   0.571E-02    0.105E-02
DAV:  26    -0.553883823366E+03   -0.94361E-05   -0.70550E-06  6975   0.336E-02    0.636E-03
DAV:  27    -0.553883831276E+03   -0.79092E-05   -0.89322E-06  6930   0.220E-02    0.447E-03
DAV:  28    -0.553883836408E+03   -0.51318E-05   -0.32780E-06  5460   0.188E-02
   1 F= -.55388384E+03 E0= -.55388384E+03  d E =-.244786E-76  mag=     9.9999

VASP's OUTCAR for state F2-1, positions and forces, with the atoms in the order Mn Mn Sr Sr Ag Ag Ag Ag I I I I I I I I I I I I I I I I:
 POSITION                                       TOTAL-FORCE (eV/Angst)
 -----------------------------------------------------------------------------------
      1.15665      9.57639      8.86836        -0.001991     -0.001206      0.002479
      3.38360      9.00271      5.39078         0.002800     -0.000391      0.000441
      3.34846     10.04888     13.14652        -0.000070     -0.002614      0.001350
      1.09967      8.31540      0.97173        -0.000633     -0.001105     -0.000313
      0.95680      5.90542     14.83075        -0.001372      0.002139     -0.000151
      2.08501      3.11013     15.30081         0.000949     -0.000040     -0.001072
      2.53214      2.79568     11.09610        -0.002635      0.002194      0.004871
      3.46120      5.32149      3.69208         0.003238      0.002222     -0.001388
      3.29988      5.91252      0.98985         0.000860      0.003675     -0.003862
      1.13902      8.63519     15.23765         0.000383      0.000625      0.001611
      1.31315      3.67017      7.33320         0.000315      0.000046     -0.003286
      3.33389     11.76832     16.36995         0.000102     -0.001900     -0.000369
      1.13608      8.27268     11.34242        -0.000036     -0.002068      0.000893
      3.34342     11.37457      9.69464         0.001226     -0.003823     -0.001782
      0.32659      4.33466      9.92968        -0.002181     -0.001709      0.008165
      1.15440     12.55130     13.06287         0.001668      0.004737      0.001091
      3.33974      7.77341      7.92895         0.000775      0.002945     -0.001346
      1.13728     10.73846      6.23707         0.001543     -0.001684     -0.000660
      2.72756      2.88702      4.76543         0.001031     -0.001124      0.003935
      3.15226      4.91219     13.32773         0.001017     -0.001073     -0.000538
      1.13133      7.06537      4.54712        -0.005496      0.002007      0.001069
      3.34608     10.06222      2.81662         0.000704     -0.000525     -0.000941
      0.13389      4.30411     17.08184        -0.001848     -0.001513     -0.006776
      1.26556      2.53557      2.16961        -0.000348      0.000183     -0.003419
 -----------------------------------------------------------------------------------
    total drift:                               -0.001189     -0.002332      0.006729
